# Ordering by a cluster expansion and Monte Carlo: SrEuCdSe3O9

DFT here is VASP in r²SCAN+rVV10.

## The cells

The lattice of SrEuCdSe3O9 (F2), in its primitive cell (Å, degrees and fractional coordinates), with the shared sites' fillings Sr 0.333, Cd 0.333, Eu 0.333
P-1; a 6.523, b 10.265, c 13.964, α 83.4, β 77.6, γ 74.7
O 0.167 0.053 0.786
O 0.189 0.226 0.610
O 0.837 0.440 0.728
O 0.831 0.308 0.388
O 0.619 0.181 0.733
O 0.416 0.129 0.447
O 0.169 0.692 0.612
O 0.165 0.889 0.439
O 0.835 0.111 0.561
O 0.847 0.937 0.711
O 0.584 0.871 0.553
O 0.402 0.806 0.775
O 0.187 0.379 0.451
O 0.177 0.561 0.779
O 0.811 0.774 0.390
O 0.813 0.621 0.549
O 0.584 0.549 0.376
O 0.416 0.451 0.624
O 0.153 0.063 0.289
O 0.172 0.226 0.111
O 0.823 0.439 0.221
O 0.829 0.288 0.888
O 0.598 0.194 0.225
O 0.396 0.137 0.946
O 0.171 0.712 0.112
O 0.173 0.891 0.942
O 0.827 0.109 0.058
O 0.833 0.947 0.214
O 0.604 0.863 0.054
O 0.381 0.819 0.267
O 0.166 0.385 0.955
O 0.163 0.560 0.272
O 0.828 0.774 0.889
O 0.834 0.615 0.045
O 0.592 0.535 0.888
O 0.408 0.465 0.112
Se 0.673 0.058 0.658
Se 0.344 0.938 0.844
Se 0.650 0.728 0.489
Se 0.347 0.597 0.677
Se 0.658 0.398 0.825
Se 0.350 0.272 0.511
Se 0.656 0.062 0.156
Se 0.327 0.942 0.342
Se 0.658 0.732 0.989
Se 0.342 0.602 0.175
Se 0.653 0.403 0.323
Se 0.342 0.268 0.011
Sr/Cd/Eu 0.204 0.302 0.778
Sr/Cd/Eu 0.805 0.695 0.725
Sr/Cd/Eu 0.802 0.032 0.892
Sr/Cd/Eu 0.193 0.637 0.940
Sr/Cd/Eu 0.799 0.022 0.389
Sr/Cd/Eu 0.201 0.978 0.611
Sr/Cd/Eu 0.188 0.637 0.438
Sr/Cd/Eu 0.812 0.363 0.562
Sr/Cd/Eu 0.195 0.305 0.275
Sr/Cd/Eu 0.198 0.968 0.108
Sr/Cd/Eu 0.796 0.698 0.222
Sr/Cd/Eu 0.807 0.363 0.060

The last line of VASP's OSZICAR on the fine mesh, in eV for the primitive cell
F2-80, 60 atoms: 1 F= -.79585274E+03 E0= -.79585268E+03  d E =-.118957E-03  mag=    27.9983
O3, 60 atoms: 1 F= -.79583635E+03 E0= -.79583583E+03  d E =-.104579E-02  mag=    28.0000
O4, 60 atoms: 1 F= -.79577860E+03 E0= -.79577859E+03  d E =-.199703E-05  mag=    28.0000
O5, 60 atoms: 1 F= -.79571956E+03 E0= -.79571956E+03  d E =-.113580E-05  mag=    27.9994
F2-772, 60 atoms: 1 F= -.79566167E+03 E0= -.79566166E+03  d E =-.197237E-04  mag=    28.0000
O7, 60 atoms: 1 F= -.79565194E+03 E0= -.79565194E+03  d E =-.194824E-08  mag=    28.0000
O9, 60 atoms: 1 F= -.79555064E+03 E0= -.79555064E+03  d E =-.173141E-07  mag=    28.0000
O10, 60 atoms: 1 F= -.79552099E+03 E0= -.79552099E+03  d E =-.532653E-06  mag=    28.0000

Orderings in DFT, in meV per atom from the lowest. Those without an earlier name are named O with their rank
| Ordering | Atoms | Space group | Volume (Å³/atom) | Gap in r²SCAN+rVV10 (eV) | DFT | Predicted with it left out |
| --- | --- | --- | --- | --- | --- | --- |
| F2-1 | 60 | P1 | 14.71 | 0.100 | 0.00 | 1.00 |
| F2-80 | 60 | P1 | 14.48 | 0.113 | 0.31 | 1.73 |
| O3 | 60 | P-1 | 14.44 | 0.072 | 0.59 | 0.99 |
| O4 | 60 | P1 | 14.49 | 0.150 | 1.54 | 2.55 |
| O5 | 60 | P1 | 14.52 | 0.165 | 2.53 | 3.43 |
| F2-772 | 60 | P1 | 14.33 | 0.133 | 3.49 | 3.30 |
| O7 | 60 | P1 | 14.50 | 0.227 | 3.65 | 4.09 |
| F2-435 | 60 | P1 | 14.52 | 0.157 | 4.33 | 3.37 |
| O9 | 60 | P1 | 14.45 | 0.208 | 5.34 | 2.81 |
| O10 | 60 | P1 | 14.44 | 0.168 | 5.84 | 3.38 |

## The lowest new orderings as DFT relaxed them

O3: a 6.476, b 10.285, c 13.848, α 83.5, β 76.8, γ 75.2
O 0.199 0.021 0.767
O 0.167 0.221 0.612
O 0.847 0.448 0.727
O 0.801 0.313 0.400
O 0.653 0.158 0.742
O 0.347 0.175 0.425
O 0.190 0.660 0.605
O 0.153 0.885 0.440
O 0.833 0.112 0.555
O 0.886 0.916 0.689
O 0.533 0.916 0.538
O 0.454 0.765 0.782
O 0.114 0.417 0.478
O 0.207 0.547 0.778
O 0.793 0.786 0.390
O 0.809 0.673 0.562
O 0.546 0.568 0.385
O 0.467 0.417 0.629
O 0.136 0.073 0.291
O 0.160 0.231 0.117
O 0.815 0.445 0.230
O 0.864 0.260 0.876
O 0.610 0.203 0.220
O 0.389 0.131 0.947
O 0.174 0.721 0.118
O 0.185 0.888 0.937
O 0.840 0.103 0.050
O 0.829 0.949 0.212
O 0.624 0.869 0.038
O 0.377 0.834 0.254
O 0.171 0.385 0.955
O 0.143 0.579 0.291
O 0.857 0.754 0.876
O 0.825 0.612 0.049
O 0.623 0.499 0.913
O 0.376 0.464 0.129
Se 0.677 0.045 0.658
Se 0.377 0.917 0.833
Se 0.618 0.755 0.496
Se 0.382 0.579 0.671
Se 0.680 0.384 0.826
Se 0.323 0.289 0.509
Se 0.653 0.065 0.152
Se 0.320 0.949 0.341
Se 0.665 0.724 0.980
Se 0.335 0.609 0.187
Se 0.623 0.416 0.334
Se 0.346 0.268 0.015
Sr 0.232 0.286 0.780
Cd 0.854 0.681 0.722
Eu 0.818 0.018 0.886
Sr 0.214 0.629 0.943
Sr 0.768 0.047 0.387
Cd 0.179 0.992 0.597
Cd 0.145 0.652 0.445
Cd 0.821 0.341 0.570
Eu 0.182 0.315 0.281
Eu 0.206 0.971 0.104
Sr 0.786 0.704 0.224
Eu 0.793 0.362 0.063
Energy 0.59 meV per atom.

O4: a 6.476, b 10.178, c 13.919, α 84.0, β 77.1, γ 76.8
O 0.198 0.034 0.778
O 0.151 0.238 0.624
O 0.787 0.484 0.723
O 0.796 0.297 0.389
O 0.592 0.226 0.696
O 0.402 0.109 0.472
O 0.119 0.728 0.650
O 0.213 0.849 0.446
O 0.847 0.094 0.544
O 0.812 0.973 0.720
O 0.616 0.833 0.591
O 0.415 0.777 0.798
O 0.192 0.363 0.448
O 0.225 0.513 0.772
O 0.774 0.823 0.395
O 0.880 0.611 0.519
O 0.588 0.554 0.369
O 0.376 0.504 0.576
O 0.113 0.051 0.308
O 0.193 0.208 0.105
O 0.839 0.429 0.216
O 0.886 0.280 0.859
O 0.605 0.170 0.249
O 0.400 0.162 0.917
O 0.190 0.702 0.116
O 0.160 0.904 0.950
O 0.806 0.124 0.060
O 0.840 0.933 0.200
O 0.610 0.888 0.029
O 0.387 0.826 0.253
O 0.162 0.398 0.965
O 0.150 0.574 0.292
O 0.851 0.760 0.875
O 0.812 0.630 0.051
O 0.614 0.506 0.915
O 0.394 0.445 0.138
Se 0.650 0.070 0.646
Se 0.360 0.931 0.850
Se 0.663 0.731 0.495
Se 0.335 0.605 0.673
Se 0.670 0.396 0.824
Se 0.347 0.264 0.523
Se 0.647 0.056 0.161
Se 0.329 0.936 0.344
Se 0.656 0.735 0.977
Se 0.345 0.598 0.189
Se 0.641 0.402 0.316
Se 0.354 0.275 0.006
Cd 0.228 0.284 0.779
Cd 0.781 0.714 0.722
Eu 0.815 0.033 0.891
Sr 0.199 0.637 0.938
Cd 0.770 0.051 0.390
Eu 0.191 0.965 0.609
Cd 0.219 0.619 0.444
Sr 0.807 0.371 0.558
Sr 0.186 0.299 0.277
Eu 0.202 0.962 0.115
Sr 0.801 0.696 0.229
Eu 0.800 0.370 0.052
Energy 1.54 meV per atom.

## Every temperature

Canonical Monte Carlo (mchammer), cooling 16 boxes of 6×6×4 cells with 1728 shared sites, for about 68 kept sweeps at each temperature. Energies are from the lowest ordering in DFT, and ± is the standard error over the boxes. Vibrations are left out. The random limit, as the mean of 60 random fillings of one box, has 3.59 meV per atom (its height over that ordering's fitted energy varies by ± 0.81 over refits), and an entropy of 0.2197 k per atom, from which the rest is integrated. Its error grows on cooling, and can take it below zero
| T (K) | Energy (meV/atom) | Heat capacity (k per shared site) | Entropy (k/atom) | Free energy (meV/atom) |
| --- | --- | --- | --- | --- |
| 40000 | 3.54 ± 0.00 | 0.000 ± 0.000 | 0.2197 | −753.80 |
| 16000 | 3.53 ± 0.00 | 0.000 ± 0.000 | 0.2197 | −299.40 |
| 9000 | 3.51 ± 0.00 | 0.000 ± 0.000 | 0.2197 | −166.87 |
| 6000 | 3.48 ± 0.00 | 0.001 ± 0.000 | 0.2197 | −110.08 |
| 4000 | 3.44 ± 0.00 | 0.002 ± 0.000 | 0.2195 | −72.24 |
| 3000 | 3.40 ± 0.00 | 0.003 ± 0.000 | 0.2194 | −53.32 |
| 2400 | 3.36 ± 0.00 | 0.005 ± 0.000 | 0.2193 | −41.98 |
| 2000 | 3.33 ± 0.00 | 0.006 ± 0.000 | 0.2191 | −34.43 |
| 1700 | 3.28 ± 0.00 | 0.010 ± 0.000 | 0.2188 | −28.77 |
| 1450 | 3.23 ± 0.00 | 0.013 ± 0.001 | 0.2184 | −24.06 |
| 1200 | 3.17 ± 0.00 | 0.020 ± 0.001 | 0.2178 | −19.36 |
| 1050 | 3.10 ± 0.00 | 0.024 ± 0.001 | 0.2172 | −16.55 |
| 900 | 3.03 ± 0.00 | 0.037 ± 0.002 | 0.2162 | −13.74 |
| 780 | 2.95 ± 0.00 | 0.044 ± 0.002 | 0.2151 | −11.51 |
| 680 | 2.85 ± 0.00 | 0.065 ± 0.002 | 0.2135 | −9.67 |
| 600 | 2.75 ± 0.00 | 0.083 ± 0.004 | 0.2117 | −8.20 |
| 520 | 2.59 ± 0.00 | 0.121 ± 0.006 | 0.2086 | −6.75 |
| 450 | 2.42 ± 0.01 | 0.173 ± 0.013 | 0.2043 | −5.50 |
| 390 | 2.20 ± 0.01 | 0.246 ± 0.015 | 0.1984 | −4.46 |
| 340 | 1.92 ± 0.01 | 0.332 ± 0.015 | 0.1893 | −3.63 |
| 300 | 1.61 ± 0.00 | 0.462 ± 0.021 | 0.1779 | −2.99 |
| 286 | 1.48 ± 0.00 | 0.628 ± 0.028 | 0.1729 | −2.78 |
| 275 | 1.37 ± 0.00 | 0.616 ± 0.022 | 0.1682 | −2.62 |
| 260 | 1.19 ± 0.00 | 0.625 ± 0.021 | 0.1605 | −2.41 |
| 253 | 1.11 ± 0.00 | 0.672 ± 0.025 | 0.1568 | −2.31 |
| 242 | 0.97 ± 0.00 | 0.690 ± 0.027 | 0.1505 | −2.16 |
| 231 | 0.82 ± 0.00 | 0.740 ± 0.035 | 0.1431 | −2.03 |
| 225 | 0.75 ± 0.00 | 0.684 ± 0.032 | 0.1393 | −1.95 |
| 220 | 0.68 ± 0.00 | 0.739 ± 0.024 | 0.1355 | −1.89 |
| 209 | 0.52 ± 0.00 | 0.736 ± 0.031 | 0.1273 | −1.77 |
| 195 | 0.34 ± 0.00 | 0.801 ± 0.044 | 0.1168 | −1.62 |
| 187 | 0.24 ± 0.00 | 0.686 ± 0.029 | 0.1106 | −1.54 |
| 176 | 0.10 ± 0.00 | 0.711 ± 0.028 | 0.1014 | −1.44 |
| 170 | 0.02 ± 0.00 | 0.607 ± 0.046 | 0.0964 | −1.39 |
| 145 | −0.26 ± 0.00 | 0.466 ± 0.039 | 0.0756 | −1.20 |
| 125 | −0.43 ± 0.00 | 0.294 ± 0.035 | 0.0612 | −1.09 |
| 105 | −0.58 ± 0.01 | 0.291 ± 0.054 | 0.0453 | −0.99 |
| 90 | −0.68 ± 0.01 | 0.200 ± 0.027 | 0.0331 | −0.94 |
| 75 | −0.75 ± 0.00 | 0.101 ± 0.014 | 0.0237 | −0.90 |
| 62 | −0.79 ± 0.00 | 0.086 ± 0.014 | 0.0171 | −0.88 |
| 50 | −0.81 ± 0.00 | 0.065 ± 0.011 | 0.0118 | −0.87 |
| 40 | −0.83 ± 0.00 | 0.036 ± 0.006 | 0.0078 | −0.86 |

Order of Sr/Cd/Eu in those boxes. α is the Warren–Cowley parameter of a shell, with its number of neighbours: negative where unlike neighbours are commoner than by chance. The strongest wave's share of the occupations' variance, and the correlation beyond a quarter of the box along each axis (a root mean square), are near 0 without long-range order. Both leave out the order that comes from each element's preference for kinds of site, so they are also 0 in a crystal that is fully ordered in that way
| T (K) | α at 4.27 Å (5.67) | α at 4.62 Å (2.33) | α at 5.45 Å (2) | α at 6.45 Å (8) | α at 6.98 Å (4) | Strongest wave | Far along a | Far along b | Far along c |
| --- | --- | --- | --- | --- | --- | --- | --- | --- | --- |
| 40000 | 0.001 | 0.002 | 0.001 | −0.001 | 0.000 | 0.022 | 0.02 | 0.02 | 0.02 |
| 16000 | 0.001 | −0.002 | −0.002 | −0.001 | 0.000 | 0.022 | 0.02 | 0.02 | 0.02 |
| 9000 | −0.001 | 0.002 | −0.001 | −0.002 | −0.002 | 0.022 | 0.02 | 0.02 | 0.02 |
| 6000 | 0.002 | 0.002 | 0.000 | −0.001 | 0.001 | 0.022 | 0.02 | 0.02 | 0.02 |
| 4000 | 0.002 | 0.004 | 0.001 | 0.001 | 0.000 | 0.021 | 0.02 | 0.02 | 0.02 |
| 3000 | 0.004 | 0.003 | 0.000 | −0.001 | 0.000 | 0.022 | 0.02 | 0.02 | 0.02 |
| 2400 | 0.005 | 0.003 | −0.004 | 0.000 | −0.002 | 0.022 | 0.02 | 0.02 | 0.02 |
| 2000 | 0.004 | 0.005 | −0.002 | 0.000 | 0.000 | 0.021 | 0.02 | 0.02 | 0.02 |
| 1700 | 0.007 | 0.007 | −0.001 | 0.000 | −0.001 | 0.021 | 0.02 | 0.02 | 0.02 |
| 1450 | 0.009 | 0.007 | −0.001 | 0.001 | −0.001 | 0.022 | 0.02 | 0.02 | 0.02 |
| 1200 | 0.011 | 0.010 | −0.002 | 0.001 | −0.003 | 0.021 | 0.02 | 0.02 | 0.02 |
| 1050 | 0.012 | 0.011 | −0.001 | 0.003 | 0.000 | 0.021 | 0.02 | 0.02 | 0.02 |
| 900 | 0.017 | 0.011 | −0.002 | 0.003 | −0.002 | 0.021 | 0.02 | 0.02 | 0.02 |
| 780 | 0.017 | 0.015 | −0.002 | 0.005 | −0.002 | 0.022 | 0.02 | 0.02 | 0.02 |
| 680 | 0.021 | 0.016 | −0.006 | 0.007 | −0.003 | 0.022 | 0.02 | 0.02 | 0.02 |
| 600 | 0.023 | 0.018 | −0.007 | 0.009 | −0.004 | 0.022 | 0.02 | 0.02 | 0.02 |
| 520 | 0.027 | 0.028 | −0.010 | 0.014 | −0.007 | 0.021 | 0.02 | 0.02 | 0.02 |
| 450 | 0.032 | 0.035 | −0.015 | 0.019 | −0.006 | 0.021 | 0.02 | 0.02 | 0.02 |
| 390 | 0.037 | 0.044 | −0.025 | 0.030 | −0.010 | 0.022 | 0.02 | 0.02 | 0.02 |
| 340 | 0.047 | 0.058 | −0.039 | 0.046 | −0.016 | 0.021 | 0.02 | 0.02 | 0.02 |
| 300 | 0.052 | 0.073 | −0.062 | 0.064 | −0.024 | 0.021 | 0.02 | 0.02 | 0.02 |
| 286 | 0.054 | 0.082 | −0.072 | 0.073 | −0.027 | 0.021 | 0.02 | 0.02 | 0.02 |
| 275 | 0.054 | 0.089 | −0.082 | 0.081 | −0.032 | 0.020 | 0.02 | 0.02 | 0.02 |
| 260 | 0.057 | 0.100 | −0.099 | 0.094 | −0.038 | 0.020 | 0.02 | 0.02 | 0.02 |
| 253 | 0.058 | 0.105 | −0.107 | 0.100 | −0.041 | 0.020 | 0.02 | 0.02 | 0.02 |
| 242 | 0.058 | 0.114 | −0.119 | 0.111 | −0.046 | 0.020 | 0.02 | 0.02 | 0.02 |
| 231 | 0.059 | 0.123 | −0.135 | 0.123 | −0.053 | 0.020 | 0.02 | 0.02 | 0.02 |
| 225 | 0.059 | 0.129 | −0.143 | 0.129 | −0.057 | 0.019 | 0.02 | 0.02 | 0.02 |
| 220 | 0.059 | 0.133 | −0.150 | 0.135 | −0.061 | 0.020 | 0.02 | 0.02 | 0.02 |
| 209 | 0.059 | 0.143 | −0.167 | 0.148 | −0.068 | 0.020 | 0.02 | 0.02 | 0.02 |
| 195 | 0.057 | 0.155 | −0.187 | 0.164 | −0.079 | 0.020 | 0.02 | 0.02 | 0.02 |
| 187 | 0.056 | 0.162 | −0.198 | 0.174 | −0.086 | 0.020 | 0.02 | 0.02 | 0.02 |
| 176 | 0.054 | 0.172 | −0.216 | 0.188 | −0.094 | 0.022 | 0.02 | 0.02 | 0.02 |
| 170 | 0.051 | 0.175 | −0.225 | 0.194 | −0.101 | 0.021 | 0.02 | 0.02 | 0.02 |
| 145 | 0.045 | 0.189 | −0.256 | 0.223 | −0.125 | 0.033 | 0.04 | 0.03 | 0.02 |
| 125 | 0.040 | 0.194 | −0.274 | 0.243 | −0.140 | 0.043 | 0.06 | 0.04 | 0.03 |
| 105 | 0.032 | 0.192 | −0.287 | 0.264 | −0.159 | 0.070 | 0.09 | 0.08 | 0.05 |
| 90 | 0.026 | 0.182 | −0.292 | 0.284 | −0.173 | 0.107 | 0.15 | 0.13 | 0.07 |
| 75 | 0.020 | 0.174 | −0.290 | 0.295 | −0.188 | 0.128 | 0.17 | 0.16 | 0.08 |
| 62 | 0.011 | 0.166 | −0.282 | 0.300 | −0.203 | 0.145 | 0.19 | 0.18 | 0.09 |
| 50 | 0.004 | 0.160 | −0.273 | 0.303 | −0.217 | 0.155 | 0.20 | 0.20 | 0.10 |
| 40 | −0.001 | 0.157 | −0.265 | 0.305 | −0.227 | 0.163 | 0.21 | 0.21 | 0.10 |

The three sizes side by side, as 4×2×2 / 6×4×2 / 6×6×4 cells, with about 2667 / 410 / 68 kept sweeps at each temperature. A larger box whose energy stays above a smaller one's may have fallen out of equilibrium, and its entropy is then too high
| T (K) | Energy (meV/atom) | Heat capacity (k per shared site) | Strongest wave of Sr/Cd/Eu |
| --- | --- | --- | --- |
| 40000 | 3.55 / 3.54 / 3.54 | 0.00 / 0.00 / 0.00 | 0.15 / 0.06 / 0.02 |
| 16000 | 3.53 / 3.53 / 3.53 | 0.00 / 0.00 / 0.00 | 0.15 / 0.06 / 0.02 |
| 9000 | 3.51 / 3.51 / 3.51 | 0.00 / 0.00 / 0.00 | 0.15 / 0.06 / 0.02 |
| 6000 | 3.49 / 3.48 / 3.48 | 0.00 / 0.00 / 0.00 | 0.15 / 0.06 / 0.02 |
| 4000 | 3.44 / 3.44 / 3.44 | 0.00 / 0.00 / 0.00 | 0.15 / 0.06 / 0.02 |
| 3000 | 3.41 / 3.41 / 3.40 | 0.00 / 0.00 / 0.00 | 0.15 / 0.06 / 0.02 |
| 2400 | 3.37 / 3.36 / 3.36 | 0.00 / 0.00 / 0.00 | 0.15 / 0.06 / 0.02 |
| 2000 | 3.33 / 3.32 / 3.33 | 0.01 / 0.01 / 0.01 | 0.15 / 0.06 / 0.02 |
| 1700 | 3.29 / 3.28 / 3.28 | 0.01 / 0.01 / 0.01 | 0.15 / 0.06 / 0.02 |
| 1450 | 3.24 / 3.24 / 3.23 | 0.01 / 0.01 / 0.01 | 0.15 / 0.06 / 0.02 |
| 1200 | 3.17 / 3.17 / 3.17 | 0.02 / 0.02 / 0.02 | 0.15 / 0.06 / 0.02 |
| 1050 | 3.12 / 3.11 / 3.10 | 0.03 / 0.02 / 0.02 | 0.15 / 0.06 / 0.02 |
| 900 | 3.03 / 3.03 / 3.03 | 0.04 / 0.03 / 0.04 | 0.15 / 0.06 / 0.02 |
| 780 | 2.95 / 2.95 / 2.95 | 0.05 / 0.05 / 0.04 | 0.15 / 0.06 / 0.02 |
| 680 | 2.85 / 2.85 / 2.85 | 0.07 / 0.07 / 0.06 | 0.15 / 0.06 / 0.02 |
| 600 | 2.75 / 2.75 / 2.75 | 0.09 / 0.08 / 0.08 | 0.15 / 0.06 / 0.02 |
| 520 | 2.61 / 2.60 / 2.59 | 0.12 / 0.13 / 0.12 | 0.15 / 0.06 / 0.02 |
| 450 | 2.42 / 2.42 / 2.42 | 0.18 / 0.18 / 0.17 | 0.15 / 0.06 / 0.02 |
| 390 | 2.19 / 2.20 / 2.20 | 0.27 / 0.26 / 0.25 | 0.15 / 0.06 / 0.02 |
| 340 | 1.90 / 1.92 / 1.92 | 0.39 / 0.37 / 0.33 | 0.14 / 0.06 / 0.02 |
| 300 | 1.60 / 1.61 / 1.61 | 0.54 / 0.50 / 0.46 | 0.14 / 0.06 / 0.02 |
| 286 | 1.46 / 1.47 / 1.48 | 0.58 / 0.57 / 0.63 | 0.13 / 0.05 / 0.02 |
| 275 | 1.35 / 1.36 / 1.37 | 0.67 / 0.61 / 0.62 | 0.13 / 0.05 / 0.02 |
| 260 | 1.16 / 1.19 / 1.19 | 0.70 / 0.68 / 0.63 | 0.12 / 0.05 / 0.02 |
| 253 | 1.08 / 1.10 / 1.11 | 0.71 / 0.72 / 0.67 | 0.12 / 0.05 / 0.02 |
| 242 | 0.93 / 0.96 / 0.97 | 0.76 / 0.74 / 0.69 | 0.12 / 0.05 / 0.02 |
| 231 | 0.79 / 0.82 / 0.82 | 0.77 / 0.75 / 0.74 | 0.11 / 0.05 / 0.02 |
| 225 | 0.70 / 0.74 / 0.75 | 0.79 / 0.81 / 0.68 | 0.11 / 0.05 / 0.02 |
| 220 | 0.66 / 0.67 / 0.68 | 0.81 / 0.79 / 0.74 | 0.11 / 0.05 / 0.02 |
| 209 | 0.48 / 0.52 / 0.52 | 0.79 / 0.79 / 0.74 | 0.11 / 0.05 / 0.02 |
| 195 | 0.29 / 0.33 / 0.34 | 0.77 / 0.75 / 0.80 | 0.10 / 0.05 / 0.02 |
| 187 | 0.19 / 0.23 / 0.24 | 0.72 / 0.76 / 0.69 | 0.10 / 0.05 / 0.02 |
| 176 | 0.05 / 0.10 / 0.10 | 0.72 / 0.71 / 0.71 | 0.10 / 0.05 / 0.02 |
| 170 | −0.02 / 0.02 / 0.02 | 0.73 / 0.69 / 0.61 | 0.10 / 0.05 / 0.02 |
| 145 | −0.33 / −0.27 / −0.26 | 0.58 / 0.59 / 0.47 | 0.11 / 0.06 / 0.03 |
| 125 | −0.50 / −0.46 / −0.43 | 0.54 / 0.46 / 0.29 | 0.12 / 0.08 / 0.04 |
| 105 | −0.66 / −0.62 / −0.58 | 0.36 / 0.33 / 0.29 | 0.16 / 0.13 / 0.07 |
| 90 | −0.74 / −0.72 / −0.68 | 0.27 / 0.20 / 0.20 | 0.18 / 0.18 / 0.11 |
| 75 | −0.79 / −0.78 / −0.75 | 0.16 / 0.16 / 0.10 | 0.21 / 0.20 / 0.13 |
| 62 | −0.82 / −0.81 / −0.79 | 0.10 / 0.10 / 0.09 | 0.22 / 0.22 / 0.14 |
| 50 | −0.84 / −0.84 / −0.81 | 0.09 / 0.08 / 0.07 | 0.23 / 0.23 / 0.15 |
| 40 | −0.86 / −0.85 / −0.83 | 0.07 / 0.06 / 0.04 | 0.24 / 0.24 / 0.16 |
